# Charges and bonding: ZnCr2CuI2Br8, polymorph F3

The nominal charges in ZnCr2CuI2Br8 are Zn +2, Cr +3, Cu +2, I -1 and Br -1.

Charges and bonding of ZnCr2CuI2Br8 in polymorph F3
Orderings: F3-15 (P1), 42 atoms, standing for 46% of the weight at 300 K; F3-262 (P1), 42 atoms, standing for 31% of the weight at 300 K; F3-566 (P1), 42 atoms, standing for 15% of the weight at 300 K
Each share includes any other orderings that were assigned to it
Spins: parallel, as relaxed; U − J: Cr 2.2 eV, as calculated in VASP for this composition, chosen within the range tried to match HSE06's moment
Method: Bader basins of the density in r²SCAN+U with rVV10, by critic2
Means are weighted over the orderings

Bader charges (e) and basin volumes (Å³), as each element's mean (± is the change with lighter settings and to HSE06, and at least 0.01)
Zn: +1.06 ± 0.02, nominal charge +2, volume 11.8, sites from +1.00 to +1.07
Cr: +1.49 ± 0.04, nominal charge +3, volume 10.3, sites from +1.45 to +1.53
Cu: +0.71 ± 0.03, nominal charge +2, volume 12.4, sites from +0.65 to +0.77
I: -0.30 ± 0.01, nominal charge -1, volume 39.3, sites from -0.37 to -0.26
Br: -0.52 ± 0.01, nominal charge -1, volume 32.7, sites from -0.55 to -0.46
Nominal charges are assumed with the formula, for every polymorph alike, and need not be this structure's oxidation states

Hirshfeld charges (e), as each element's mean
Zn +0.31, Cr +0.39, Cu +0.24, I -0.08, Br -0.15

Least density on the line between neighbours (e/Å³), as a mean, with their mean distance and the ELF there
Cr–Br: 0.37 at 2.52 Å, ELF 0.23
Cu–I: 0.36 at 2.65 Å, ELF 0.36
Cr–I: 0.33 at 2.73 Å, ELF 0.30
Zn–Br: 0.30 at 2.62 Å, ELF 0.22
Cu–Br: 0.28 at 2.65 Å, ELF 0.20
Zn–I: 0.25 at 2.85 Å, ELF 0.24, only in F3-262 (P1) and F3-566 (P1)

Range of the smooth density's electrostatic energy at the nuclei, among each element's sites (eV; not core levels: no exchange, correlation or one-centre terms)
F3-15 (P1): Zn 0.03, Cr 0.23, Cu 0.05, I 0.36, Br 0.66
F3-262 (P1): Zn 0.04, Cr 0.23, Cu 0.16, I 0.54, Br 0.68
F3-566 (P1): Zn 0.08, Cr 0.25, Cu 0.13, I 0.57, Br 0.99

Moments of 0.1 μB or more, in spheres, in F3-15 (P1) (radii Cr 1.14 Å, Cu 1.12 Å; the spin outside is missed, so projected moments can be larger)
Cr +2.94, +2.92, +2.95, +2.95, +2.92, +2.94; Cu +0.42, +0.42, +0.43

Wall time and hardware
r²SCAN+rVV10+U, self-consistent (for the charges), in VASP at 600 eV, 42 atoms of F3-15 (P1), 8 k-points, 232 bands: 1982 s on 16 CPU cores (AMD EPYC)
r²SCAN+rVV10+U, ELF of converged orbitals (for the charges), in VASP at 600 eV, 42 atoms of F3-15 (P1), 8 k-points, 232 bands: 24 s on 16 CPU cores (AMD EPYC)
r²SCAN+U, self-consistent (for the charges' error bars), in VASP at 500 eV, 42 atoms of F3-15 (P1), 1 k-point, 232 bands: 306 s on 16 CPU cores (AMD EPYC)
HSE06, self-consistent from converged r²SCAN+U orbitals (for the charges' error bars), in VASP at 500 eV, 42 atoms of F3-15 (P1), 1 k-point, 208 bands: 724 s on 16 CPU cores (AMD EPYC)
r²SCAN+rVV10+U, self-consistent (for the charges), in VASP at 600 eV, 42 atoms of F3-262 (P1), 8 k-points, 232 bands: 4104 s on 16 CPU cores (AMD EPYC)
r²SCAN+rVV10+U, ELF of converged orbitals (for the charges), in VASP at 600 eV, 42 atoms of F3-262 (P1), 8 k-points, 232 bands: 59 s on 16 CPU cores (AMD EPYC)
r²SCAN+U, self-consistent (for the charges' error bars), in VASP at 500 eV, 42 atoms of F3-262 (P1), 1 k-point, 232 bands: 420 s on 16 CPU cores (AMD EPYC)
HSE06, self-consistent from converged r²SCAN+U orbitals (for the charges' error bars), in VASP at 500 eV, 42 atoms of F3-262 (P1), 1 k-point, 208 bands: 844 s on 16 CPU cores (AMD EPYC)
r²SCAN+rVV10+U, self-consistent (for the charges), in VASP at 600 eV, 42 atoms of F3-566 (P1), 8 k-points, 232 bands: 1824 s on 16 CPU cores (AMD EPYC)
r²SCAN+rVV10+U, ELF of converged orbitals (for the charges), in VASP at 600 eV, 42 atoms of F3-566 (P1), 8 k-points, 232 bands: 26 s on 16 CPU cores (AMD EPYC)
r²SCAN+U, self-consistent (for the charges' error bars), in VASP at 500 eV, 42 atoms of F3-566 (P1), 1 k-point, 232 bands: 310 s on 16 CPU cores (AMD EPYC)
HSE06, self-consistent from converged r²SCAN+U orbitals (for the charges' error bars), in VASP at 500 eV, 42 atoms of F3-566 (P1), 1 k-point, 208 bands: 774 s on 16 CPU cores (AMD EPYC)
Bader basins in critic2, 42 atoms of F3-15 (P1), grid 180×200×200: 23.5 s with 16 CPU threads (AMD EPYC)
Hirshfeld charges in critic2, 42 atoms of F3-15 (P1), grid 180×200×200: 33.1 s with 16 CPU threads (AMD EPYC)
Bader basins in critic2, 42 atoms of F3-262 (P1), grid 180×200×200: 42.3 s with 16 CPU threads (AMD EPYC)
Hirshfeld charges in critic2, 42 atoms of F3-262 (P1), grid 180×200×200: 48.7 s with 16 CPU threads (AMD EPYC)
Bader basins in critic2, 42 atoms of F3-566 (P1), grid 180×200×200: 27.1 s with 16 CPU threads (AMD EPYC)
Hirshfeld charges in critic2, 42 atoms of F3-566 (P1), grid 180×200×200: 33.1 s with 16 CPU threads (AMD EPYC)
